# Excerpts of the magnetic runs: TaTlRuO5

The nominal charges in TaTlRuO5 are Ta +5, Tl +1, Ru +4 and O -2.

Starting structure, polymorph S1, as r²SCAN+rVV10 relaxed it
atoms  volume (Å³ an atom)
16     14.364

Our DFT code, linear response in r²SCAN+U, polymorph S1, in a first state, with U in = Ru 4.0 eV, cell repeated 2×2×1
Crystal: 64 atoms, lattice volume = 919.310 Å³
Ru (atom 10 and its equivalents): n₀ = 6.2218, χ₀ = -0.4571 eV⁻¹, χ = -0.1596 eV⁻¹, U = 3.891 eV

Our DFT code, linear response in r²SCAN+U, polymorph S1, in the lowest state of the search below, with U in = Ru 3.89 eV, cell repeated 2×2×1
Crystal: 64 atoms, lattice volume = 919.310 Å³
Ru (atom 10 and its equivalents): n₀ = 6.1186, χ₀ = -0.3178 eV⁻¹, χ = -0.1494 eV⁻¹, U = 3.543 eV
Ru (atom 11 and its equivalents): n₀ = 6.1186, χ₀ = -0.3178 eV⁻¹, χ = -0.1494 eV⁻¹, U = 3.543 eV

U by element, polymorph S1. The U used comes from the state before the last search, as the mean over that element's sites, and the last column is how far it moves when recalculated in that search's lowest state
element  U used (eV)  from             change (eV)
Ru       3.89         linear response  -0.35

Occupation-matrix control in r²SCAN+U, polymorph S1, Ru with 3 electrons: 12 of 12 starts converged (the shell has 10 high-spin fillings), and the lowest 10 are listed
start                  above lowest (eV an ion)  gap (eV)  moments (μB)
↑ xz yz xy, ↓ none     0.0000                    1.09      O |m| 0.00 to 0.39 Ru +1.06,+1.06
↑ z2 xz xy, ↓ none     0.0000                    1.09      O |m| 0.00 to 0.39 Ru +1.06,+1.06
↑ z2 xz yz, ↓ none     0.0000                    1.10      O |m| 0.00 to 0.39 Ru +1.06,+1.06
↑ yz xy, ↓ xy          0.1059                    0.52      O |m| 0.00 to 0.14 Ru +0.55,+0.55
↑ yz x2-y2 xy, ↓ none  0.1837                    1.22      O |m| 0.01 to 0.61 Ru +0.95,+0.95
↑ xz x2-y2 xy, ↓ none  0.1837                    1.23      O |m| 0.01 to 0.61 Ru +0.95,+0.95
↑ xz yz x2-y2, ↓ none  0.1837                    1.22      O |m| 0.01 to 0.61 Ru +0.95,+0.95
↑ z2 yz xy, ↓ none     0.1837                    1.20      O |m| 0.01 to 0.60 Ru +0.95,+0.95
↑ z2 x2-y2 xy, ↓ none  0.1837                    1.21      O |m| 0.01 to 0.60 Ru +0.95,+0.95
↑ z2 yz x2-y2, ↓ none  0.1837                    1.22      O |m| 0.01 to 0.61 Ru +0.95,+0.95

Our DFT code, U-ramping in r²SCAN+U, polymorph S1 (some columns)
ramp step   1: up U = 0.0000 eV  F+E_penalty+E_count = -60277.18816280 eV  (n_scf = 32, accepted)
ramp step   2: up U = 0.2500 eV  F+E_penalty+E_count = -60276.71617249 eV  (n_scf = 9, accepted)
ramp step   3: up U = 0.5000 eV  F+E_penalty+E_count = -60276.24551919 eV  (n_scf = 9, accepted)
ramp step   4: up U = 1.0000 eV  F+E_penalty+E_count = -60275.30816253 eV  (n_scf = 10, accepted)
ramp step   5: up U = 1.5000 eV  F+E_penalty+E_count = -60274.37601912 eV  (n_scf = 10, accepted)
ramp step   6: up U = 2.2500 eV  F+E_penalty+E_count = -60272.98759120 eV  (n_scf = 11, accepted)
ramp step   7: up U = 3.0000 eV  F+E_penalty+E_count = -60271.61116087 eV  (n_scf = 11, accepted)
ramp step   8: up U = 3.7500 eV  F+E_penalty+E_count = -60270.24728675 eV  (n_scf = 11, accepted)
ramp step   9: up U = 3.8900 eV  F+E_penalty+E_count = -60269.99415174 eV  (n_scf = 9, accepted)

The routes to the ground state at that U, polymorph S1. Each is named for its start, which the run is free to leave. The fillings tried have the nominal charge's count of electrons, or one within an electron of it. Where none of them beat the state that the search began with, an element's lowest filling is that state's
route                          E (eV)        gap (eV)  moments (μB)
lowest of all                  -60271.16047  2.269     Ru -0.94,+0.94
each element's lowest filling  -60270.46661  1.092     O |m| 0.00 to 0.39 Ru +1.06,+1.06
Our code's search              -60271.16047  2.269     Ru -0.94,+0.94
U-ramping                      -60269.99415  0.742     Ru -0.00,-0.00

Unlike fillings after relaxation of the cell and atoms in r²SCAN+U+D4, polymorph S1. The spin orders are calculated on filling 1
state                      atoms  volume (Å³ an atom)  space group  E (eV)        gap (eV)  moments (μB)
filling 1                  16     14.92                P-1          -60272.38545  1.498     O |m| 0.00 to 0.36 Ru +1.18,+1.18
filling 2 (stopped short)  16     14.955               P1           -60272.08728  1.329     O |m| 0.02 to 0.61 Ru +0.89,+1.16

The primitive cell to which the supercells and wavevectors below refer, and its spins, polymorph S1
a =   6.0928  -0.0214   0.0028  (Å; length 6.093)
b =   1.5436   6.1098   0.3120  (Å; length 6.310)
c =   2.8704   2.1495   6.5184  (Å; length 7.440)
element  fractional position   moment (μB)
Ru       0.5504 0.6687 0.5732  +1.18
Ru       0.4504 0.3325 0.4262  +1.18

Collinear spin orders in r²SCAN+U, polymorph S1: the lowest 14 of 16, each against parallel spins in its own supercell (rows of the matrix on the primitive cell)
supercell    spins   above parallel (meV a primitive cell)  gap (eV)
101/011/002  uudd    -304.948                               2.11
110/020/001  uudd    -304.886                               2.13
100/011/002  uudd    -304.280                               2.06
100/020/001  uudd    -304.202                               2.04
100/010/001  ud      -280.878                               2.09
100/010/003  ududdu  -280.595                               2.06
100/010/002  uddu    -280.482                               2.06
200/010/001  uddu    -280.027                               2.11
101/010/002  uddu    -279.758                               2.10
101/010/002  uudd    -1.935                                 1.66
200/010/001  uudd    -1.655                                 1.50
100/010/002  uudd    -0.349                                 1.62
100/020/001  uddu    25.048                                 1.65
110/020/001  uddu    25.054                                 1.69

The order that is called the lowest from here on, polymorph S1
uudd in 101/011/002

Heisenberg fit, E = −Σ J s·s′ over pairs of unit spins within 7.0 Å, polymorph S1: 16 orders, rms energy 218.886 meV, rms miss of an order that is left out 0.415 meV
pair   distance (Å)  pairs a cell  J (meV)   error (meV)
Ru–Ru  3.02–3.02     1             12.546    0.078
Ru–Ru  3.82–3.82     1             -152.298  0.078
Ru–Ru  5.24–5.24     1             -0.439    0.078
Ru–Ru  5.62–5.62     1             -0.146    0.080
Ru–Ru  6.09–6.09     2             -0.112    0.039
Ru–Ru  6.31–6.31     2             0.207     0.039

Our DFT code, HSE06, polymorph S1, the lowest order, run in supercell 101/011/002
Crystal: 32 atoms, lattice volume = 477.444 Å³
Magnetization: 0.0000 μB (144.0000 up, 144.0000 down)
Absolute magnetization: 7.1910 μB (∫|ρ↑−ρ↓|, with the PAW one-centre terms)
E sigma→0 (E₀):  -120392.847047 eV

Our DFT code, HSE06, polymorph S1, a rival (ud in 100/010/001), run in supercell 101/011/002
Crystal: 32 atoms, lattice volume = 477.444 Å³
Magnetization: 0.0000 μB (144.0000 up, 144.0000 down)
Absolute magnetization: 7.1413 μB (∫|ρ↑−ρ↓|, with the PAW one-centre terms)
E sigma→0 (E₀):  -120392.812350 eV

That rival above the lowest order, polymorph S1. It is the closest among the orders that fit one supercell with the lowest, kept their moments before the hybrid and differ from it in the fitted pairs' alignments. The hybrid's difference is rounded to a hundredth of a meV
functional  meV a primitive cell
r²SCAN+U    24.070
HSE06       17.350
other orders that lie below that rival in r²SCAN+U and weren't run in HSE06: 3, the nearest within 0.062 meV of the lowest

Classical Monte Carlo on the fitted couplings, without anisotropy, polymorph S1. The order parameter m is the root of the spins' share in their strongest wavevector, and the other columns are the largest cell's. χ is from the net moment's mean square with nothing subtracted, so in a cell with a net moment it grows with the cell
T (K)  m, 432 spins  m, 1600 spins  m, 4704 spins  C (k_B a spin)  χ (μB/T a spin)  net moment / saturation  wavevector
10     0.768         0.817          0.806          0.97            0.000192         0.001                    0.5 0.5 0.5
15.9   0.497         0.727          0.652          1.05            0.000189         0.001                    0.5 0.5 0.5
20     0.488         0.629          0.492          1.05            0.000193         0.001                    0.5 0.5 0.5
26.1   0.455         0.311          0.361          1.06            0.000167         0.002                    0.5 0.5 0.5
34.6   0.331         0.255          0.180          1.04            0.000167         0.002                    0.5 0.5 0.417
45.9   0.299         0.194          0.128          0.90            0.000173         0.002                    0.5 0.5 0.333
56.8   0.270         0.165          0.106          1.06            0.000197         0.003                    0.429 0.5 0.417

Peaks in that Monte Carlo, polymorph S1
spins  peak of m's variance (K)  maximum of smoothed C (K)  its height (k_B a spin)
432    18.86                     21.1                       1.08
1600   19.46                     10                         1.08
4704   26.83                     28                         1.22
peak of m's variance for 8 sets of couplings drawn from the fit's errors, each cooled through half as many temperatures, 432 spins (K): 29.93, 22.33, 14.84, 26.55, 22.61, 14.84, 22.69, 14.82
their standard deviation (K): 5.75
m at the lowest temperature (2 K), from the smallest cell to the largest: 0.948, 0.948, 0.949
the largest cell's strongest wavevector at the 15 temperatures below the peak: 0.5 0.5 0.5 at 15
its highest m there: 0.949

The lowest order after its own relaxation in r²SCAN+U+D4, polymorph S1. A supercell has its own k-mesh, so this energy doesn't compare with the primitive cell's
state         atoms  volume (Å³ an atom)  space group  E (eV)         gap (eV)  moments (μB)
lowest order  32     14.974               P-1          -120545.49799  2.238     Ru +1.06,+1.06,-1.06,-1.06



Our DFT code, the lowest of the runs with spin–orbit coupling, polymorph S1. Fully relativistic potentials give this energy a zero of its own.
  R²SCAN+U gives a shell that isn't half full too little orbital moment, in an f shell by several times, so its orbital and total
  moments here are unreliable
Magnetization: |M| = 0.0000 μB,  M = (+0.0000, +0.0000, +0.0000) μB
E sigma→0 (E₀):  -120288.439244 eV
--- Hubbard shell moments (per corrected site; Tr N in electrons; μ in μ_B) ---
  shell 0 (Ru): Tr N=6.1547  μ_S=(+1.5021, -0.0203, -0.0444)  μ_L=(+0.0592, -0.0019, +0.0013)  μ=(+1.5613, -0.0222, -0.0431)
  shell 1 (Ru): Tr N=6.1547  μ_S=(+1.5022, -0.0203, -0.0444)  μ_L=(+0.0592, -0.0019, +0.0013)  μ=(+1.5614, -0.0222, -0.0431)
  shell 2 (Ru): Tr N=6.1547  μ_S=(-1.5021, +0.0203, +0.0444)  μ_L=(-0.0592, +0.0019, -0.0013)  μ=(-1.5613, +0.0222, +0.0431)
  shell 3 (Ru): Tr N=6.1547  μ_S=(-1.5022, +0.0203, +0.0444)  μ_L=(-0.0592, +0.0019, -0.0013)  μ=(-1.5614, +0.0222, +0.0431)



Our DFT code, high-frequency dielectric tensor by linear response in HSE06, polymorph S1, and the hybrid's share of exact exchange
  5.477    0.046    0.022
  0.046    5.935    0.004
  0.022    0.004    3.868
3 / trace = 3 / 15.280 = 0.196
Our DFT code warned that the k-mesh looks too coarse for this response.

On the structure relaxed in r2SCAN+EpsX+D4, polymorph S1 (32 atoms, P-1, 14.901 Å³ an atom). The gaps are between the points of a coarse k-mesh, and so are upper limits
method and order                E (eV)         gap (eV)  net moment (μB)  moments (μB)
r2SCAN+EpsX+D4, lowest order    -120524.36816  2.839     0.0              Ru +0.98,+0.98,-0.98,-0.98
r2SCAN+EpsX+D4, parallel spins  -120523.16914  1.894     8.0              O |m| 0.00 to 0.44 Ru +1.08,+1.08,+1.08,+1.08
HSE06+D4, lowest order          -120399.60704  2.223     0.0              Ru +0.94,+0.94,-0.94,-0.94

The lowest order's own cell after that relaxation, and its moments over 0.3 μB, polymorph S1
a =  -1.2756   4.0401  -6.4262  (Å; length 7.697)
b =   3.2186  -1.9910  -6.6270  (Å; length 7.632)
c =  -7.5802  -6.0179  -0.1497  (Å; length 9.680)
element  fractional position   moment (μB)
Ru       0.2813 0.1490 0.6001  +0.98
Ru       0.2189 0.3513 0.8989  +0.98
Ru       0.7813 0.6490 0.1001  -0.98
Ru       0.7189 0.8513 0.3989  -0.98

Starting structure, polymorph S71 (state S57), as r²SCAN+rVV10 relaxed it
atoms  volume (Å³ an atom)
16     13.625

Our DFT code, linear response in r²SCAN+U, polymorph S71, in a first state, with U in = Ru 4.0 eV, cell repeated 2×2×1
Crystal: 64 atoms, lattice volume = 872.006 Å³
Ru (atom 10 and its equivalents): n₀ = 6.1566, χ₀ = -0.6446 eV⁻¹, χ = -0.1819 eV⁻¹, U = 3.760 eV

Our DFT code, linear response in r²SCAN+U, polymorph S71, in the lowest state of the search below, with U in = Ru 3.76 eV, cell repeated 2×2×1
Crystal: 64 atoms, lattice volume = 872.006 Å³
Ru (atom 10 and its equivalents): n₀ = 6.2077, χ₀ = -0.4375 eV⁻¹, χ = -0.1545 eV⁻¹, U = 4.098 eV

U by element, polymorph S71. The U used comes from the state before the last search, as the mean over that element's sites, and the last column is how far it moves when recalculated in that search's lowest state
element  U used (eV)  from             change (eV)
Ru       3.76         linear response  0.34

Occupation-matrix control in r²SCAN+U, polymorph S71, Ru with 3 electrons: 12 of 12 starts converged (the shell has 10 high-spin fillings), and the lowest 10 are listed
start                  above lowest (eV an ion)  gap (eV)  moments (μB)
↑ xz yz, ↓ yz          0.0000                    1.00      Ru +0.62,+0.62
↑ xz yz, ↓ xz          0.0000                    1.00      Ru +0.62,+0.62
↑ z2 xz xy, ↓ none     0.1351                    0.76      O |m| 0.03 to 0.12 Ru +1.24,+1.24
↑ z2 yz x2-y2, ↓ none  0.1351                    0.76      O |m| 0.03 to 0.12 Ru +1.24,+1.24
↑ z2 xz x2-y2, ↓ none  0.1351                    0.76      O |m| 0.03 to 0.12 Ru +1.24,+1.24
↑ xz yz xy, ↓ none     0.1771                    0.34      O |m| 0.02 to 0.15 Ru +1.22,+1.22
↑ z2 xz yz, ↓ none     0.1771                    0.34      O |m| 0.02 to 0.15 Ru +1.22,+1.22
↑ z2 yz xy, ↓ none     0.1771                    0.33      O |m| 0.02 to 0.15 Ru +1.22,+1.22
↑ yz x2-y2 xy, ↓ none  0.1771                    0.34      O |m| 0.02 to 0.15 Ru +1.22,+1.22
↑ z2 x2-y2 xy, ↓ none  0.1771                    0.33      O |m| 0.02 to 0.15 Ru +1.22,+1.22

Our DFT code, U-ramping in r²SCAN+U, polymorph S71 (some columns)
ramp step   1: up U = 0.0000 eV  F+E_penalty+E_count = -60277.05978426 eV  (n_scf = 23, accepted)
ramp step   2: up U = 0.2500 eV  F+E_penalty+E_count = -60276.57644945 eV  (n_scf = 10, accepted)
ramp step   3: up U = 0.5000 eV  F+E_penalty+E_count = -60276.09397780 eV  (n_scf = 10, accepted)
ramp step   4: up U = 1.0000 eV  F+E_penalty+E_count = -60275.13171635 eV  (n_scf = 11, accepted)
ramp step   5: up U = 1.5000 eV  F+E_penalty+E_count = -60274.17329663 eV  (n_scf = 13, accepted)
ramp step   6: up U = 2.2500 eV  F+E_penalty+E_count = -60272.74520965 eV  (n_scf = 20, accepted)
ramp step   7: up U = 3.0000 eV  F+E_penalty+E_count = -60271.34974544 eV  (n_scf = 23, rejected: om_jump)
ramp step   8: up U = 2.6250 eV  F+E_penalty+E_count = -60272.04057002 eV  (n_scf = 20, accepted)
ramp step   9: up U = 3.0000 eV  F+E_penalty+E_count = -60271.34974544 eV  (n_scf = 20, accepted)
ramp step  10: up U = 3.7500 eV  F+E_penalty+E_count = -60270.01345062 eV  (n_scf = 20, rejected: om_jump)
ramp step  11: up U = 3.3750 eV  F+E_penalty+E_count = -60270.67446108 eV  (n_scf = 20, accepted)
ramp step  12: up U = 3.7500 eV  F+E_penalty+E_count = -60270.01345062 eV  (n_scf = 18, accepted)
ramp step  13: up U = 3.7600 eV  F+E_penalty+E_count = -60269.99600400 eV  (n_scf = 11, accepted)

The routes to the ground state at that U, polymorph S71. Each is named for its start, which the run is free to leave. The fillings tried have the nominal charge's count of electrons, or one within an electron of it. Where none of them beat the state that the search began with, an element's lowest filling is that state's
route                          E (eV)        gap (eV)  moments (μB)
lowest of all                  -60270.76099  1.792     Ru -1.00,+1.00
each element's lowest filling  -60270.48262  1.001     Ru +0.62,+0.62
Our code's search              -60270.76099  1.792     Ru -1.00,+1.00
U-ramping                      -60269.996    0.421     Ru +0.58,+0.58

The state that goes on, after relaxation of the cell and atoms in r²SCAN+U+D4, polymorph S71
state      atoms  volume (Å³ an atom)  space group  E (eV)        gap (eV)  moments (μB)
filling 1  16     14.621               P-1          -60272.02571  0.967     Ru +0.63,+0.63

The primitive cell to which the supercells and wavevectors below refer, and its spins, polymorph S71
a =   5.6794   0.0165   0.0773  (Å; length 5.680)
b =  -2.7156   5.0493  -0.0920  (Å; length 5.734)
c =  -0.0993  -1.9025   8.1642  (Å; length 8.384)
element  fractional position   moment (μB)
Ru       0.8727 0.8347 0.3660  +0.63
Ru       0.1292 0.1658 0.6336  +0.63


The order that is called the lowest from here on, polymorph S71
uudd (sizes changed) in 200/010/001


Our DFT code, HSE06, polymorph S71, the lowest order, run in supercell 200/010/001
Crystal: 32 atoms, lattice volume = 467.870 Å³
Magnetization: 0.0000 μB (144.0000 up, 144.0000 down)
Absolute magnetization: 6.2425 μB (∫|ρ↑−ρ↓|, with the PAW one-centre terms)
E sigma→0 (E₀):  -120392.159760 eV

Our DFT code, HSE06, polymorph S71, a rival (uu in 100/010/001), run in supercell 200/010/001
Crystal: 32 atoms, lattice volume = 467.870 Å³
Magnetization: 4.0000 μB (146.0000 up, 142.0000 down)
Absolute magnetization: 4.3651 μB (∫|ρ↑−ρ↓|, with the PAW one-centre terms)
E sigma→0 (E₀):  -120391.760151 eV

That rival above the lowest order, polymorph S71. It is the closest among the orders that fit one supercell with the lowest, kept their moments before the hybrid and differ from it in the fitted pairs' alignments. The hybrid's difference is rounded to a hundredth of a meV
functional  meV a primitive cell
r²SCAN+U    469.353
HSE06       199.800
other orders that lie below that rival in r²SCAN+U and weren't run in HSE06: 18, the nearest within 0.123 meV of the lowest
the r²SCAN+U row takes each order's height over its own supercell's parallel start, and one of those runs lost a spin or changed its size, so that row doesn't compare spin orders alone

No Monte Carlo for polymorph S71, as the fit doesn't determine the couplings: the nearest pair's is undetermined, or its error is over half of the largest
range of the orders' energies, a spin, over k_B (K): 10.7

The lowest order after its own relaxation in r²SCAN+U+D4, polymorph S71. A supercell has its own k-mesh, so this energy doesn't compare with the primitive cell's
state         atoms  volume (Å³ an atom)  space group  E (eV)         gap (eV)  moments (μB)
lowest order  32     14.77                P-1          -120545.76452  2.04      Ru +1.22,+1.22,-1.22,-1.22



Our DFT code, the lowest of the runs with spin–orbit coupling, polymorph S71. Fully relativistic potentials give this energy a zero of its own.
  R²SCAN+U gives a shell that isn't half full too little orbital moment, in an f shell by several times, so its orbital and total
  moments here are unreliable
Magnetization: |M| = 0.0000 μB,  M = (-0.0000, -0.0000, +0.0000) μB
E sigma→0 (E₀):  -120288.393516 eV
--- Hubbard shell moments (per corrected site; Tr N in electrons; μ in μ_B) ---
  shell 0 (Ru): Tr N=6.0785  μ_S=(+1.4814, +0.4050, -0.5867)  μ_L=(+0.0706, +0.0099, -0.0143)  μ=(+1.5520, +0.4149, -0.6010)
  shell 1 (Ru): Tr N=6.0785  μ_S=(+1.4813, +0.4050, -0.5867)  μ_L=(+0.0706, +0.0099, -0.0143)  μ=(+1.5520, +0.4149, -0.6010)
  shell 2 (Ru): Tr N=6.0785  μ_S=(-1.4814, -0.4050, +0.5867)  μ_L=(-0.0706, -0.0099, +0.0143)  μ=(-1.5520, -0.4149, +0.6010)
  shell 3 (Ru): Tr N=6.0785  μ_S=(-1.4813, -0.4050, +0.5867)  μ_L=(-0.0706, -0.0099, +0.0143)  μ=(-1.5520, -0.4149, +0.6010)

Our DFT code, high-frequency dielectric tensor by linear response in HSE06, polymorph S71, and the hybrid's share of exact exchange
  5.550    0.020    0.131
  0.020    5.080    0.074
  0.131    0.074    4.278
3 / trace = 3 / 14.908 = 0.201
Our DFT code warned that the k-mesh looks too coarse for this response.

On the structure relaxed in r2SCAN+EpsX+D4, polymorph S71 (32 atoms, P-1, 14.701 Å³ an atom). The gaps are between the points of a coarse k-mesh, and so are upper limits
method and order                E (eV)         gap (eV)  net moment (μB)  moments (μB)
r2SCAN+EpsX+D4, lowest order    -120523.06397  2.665     0.0              O |m| 0.01 to 0.11 Ru +1.14,+1.14,-1.14,-1.14
r2SCAN+EpsX+D4, parallel spins  -120522.78399  1.933     8.0              O |m| 0.01 to 0.14 Ru +1.16,+1.16,+1.16,+1.16
HSE06+D4, lowest order          -120399.35794  2.006     0.0              O |m| 0.01 to 0.11 Ru +1.11,+1.11,-1.11,-1.11

The lowest order's own cell after that relaxation, and its moments over 0.3 μB, polymorph S71
a =  -2.6831   5.1288  -0.0878  (Å; length 5.789)
b =  -0.1161  -1.9338   8.2579  (Å; length 8.482)
c =   8.4588   5.1176   0.0312  (Å; length 9.886)
element  fractional position   moment (μB)
Ru       0.3846 0.3544 0.4310  +1.14
Ru       0.1155 0.6452 0.0699  +1.14
Ru       0.8846 0.3544 0.9310  -1.14
Ru       0.6155 0.6452 0.5699  -1.14

Starting structure, polymorph F3 (state F3-1), as r²SCAN+rVV10 relaxed it
atoms  volume (Å³ an atom)
64     14.354

Our DFT code, linear response in r²SCAN+U, polymorph F3, in a first state, with U in = Ru 4.0 eV, cell repeated 1×1×1
Crystal: 64 atoms, lattice volume = 918.636 Å³
Ru (atom 40 and its equivalents): n₀ = 6.1345, χ₀ = -0.3237 eV⁻¹, χ = -0.1502 eV⁻¹, U = 3.569 eV
Ru (atom 41 and its equivalents): n₀ = 6.1329, χ₀ = -0.3247 eV⁻¹, χ = -0.1508 eV⁻¹, U = 3.550 eV
Ru (atom 42 and its equivalents): n₀ = 6.1329, χ₀ = -0.3247 eV⁻¹, χ = -0.1508 eV⁻¹, U = 3.550 eV
Ru (atom 43 and its equivalents): n₀ = 6.1345, χ₀ = -0.3237 eV⁻¹, χ = -0.1502 eV⁻¹, U = 3.569 eV
Ru (atom 44 and its equivalents): n₀ = 6.1345, χ₀ = -0.3239 eV⁻¹, χ = -0.1502 eV⁻¹, U = 3.570 eV
Ru (atom 45 and its equivalents): n₀ = 6.1329, χ₀ = -0.3248 eV⁻¹, χ = -0.1508 eV⁻¹, U = 3.551 eV
Ru (atom 46 and its equivalents): n₀ = 6.1329, χ₀ = -0.3248 eV⁻¹, χ = -0.1508 eV⁻¹, U = 3.551 eV
Ru (atom 47 and its equivalents): n₀ = 6.1345, χ₀ = -0.3239 eV⁻¹, χ = -0.1502 eV⁻¹, U = 3.570 eV

Our DFT code, linear response in r²SCAN+U, polymorph F3, in the lowest state of the search below, with U in = Ru 3.56 eV, cell repeated 1×1×1
Crystal: 64 atoms, lattice volume = 918.636 Å³
Ru (atom 40 and its equivalents): n₀ = 6.1452, χ₀ = -0.3305 eV⁻¹, χ = -0.1516 eV⁻¹, U = 3.568 eV
Ru (atom 41 and its equivalents): n₀ = 6.1439, χ₀ = -0.3315 eV⁻¹, χ = -0.1523 eV⁻¹, U = 3.547 eV
Ru (atom 42 and its equivalents): n₀ = 6.1439, χ₀ = -0.3315 eV⁻¹, χ = -0.1523 eV⁻¹, U = 3.547 eV
Ru (atom 43 and its equivalents): n₀ = 6.1452, χ₀ = -0.3305 eV⁻¹, χ = -0.1516 eV⁻¹, U = 3.568 eV
Ru (atom 44 and its equivalents): n₀ = 6.1452, χ₀ = -0.3306 eV⁻¹, χ = -0.1516 eV⁻¹, U = 3.568 eV
Ru (atom 45 and its equivalents): n₀ = 6.1439, χ₀ = -0.3316 eV⁻¹, χ = -0.1523 eV⁻¹, U = 3.547 eV
Ru (atom 46 and its equivalents): n₀ = 6.1439, χ₀ = -0.3316 eV⁻¹, χ = -0.1523 eV⁻¹, U = 3.547 eV
Ru (atom 47 and its equivalents): n₀ = 6.1452, χ₀ = -0.3306 eV⁻¹, χ = -0.1516 eV⁻¹, U = 3.568 eV

U by element, polymorph F3. The U used comes from the state before the last search, as the mean over that element's sites, and the last column is how far it moves when recalculated in that search's lowest state
element  U used (eV)  from             change (eV)
Ru       3.56         linear response  0.0

Occupation-matrix control in r²SCAN+U, polymorph F3, Ru with 4 electrons: 9 of 9 starts converged (the shell has 5 high-spin fillings), and the lowest 9 are listed
start                     above lowest (eV an ion)  gap (eV)  moments (μB)
↑ xz yz x2-y2 xy, ↓ none  0.0000                    0.95      O |m| 0.00 to 0.38 Ru |m| 1.03 to 1.04
↑ z2 xz yz xy, ↓ none     0.0000                    0.95      O |m| 0.00 to 0.38 Ru |m| 1.03 to 1.04
↑ z2 yz x2-y2 xy, ↓ none  0.0000                    0.95      O |m| 0.00 to 0.39 Ru |m| 1.03 to 1.04
↑ z2 xz x2-y2 xy, ↓ none  0.0000                    0.95      O |m| 0.00 to 0.39 Ru |m| 1.03 to 1.04
↑ z2 xz yz x2-y2, ↓ none  0.0000                    0.95      O |m| 0.00 to 0.39 Ru |m| 1.03 to 1.04
↑ xz yz xy, ↓ xy          0.0000                    0.95      O |m| 0.00 to 0.39 Ru |m| 1.03 to 1.04
↑ xz yz xy, ↓ yz          0.0000                    0.95      O |m| 0.00 to 0.39 Ru |m| 1.03 to 1.04
↑ yz xy, ↓ yz xy          0.1333                    0.85      Ru |m| 0.00 to 0.00
↑ xz xy, ↓ xz xy          0.1333                    0.85      Ru |m| 0.00 to 0.00

Our DFT code, U-ramping in r²SCAN+U, polymorph F3 (some columns)
ramp step   1: up U = 0.0000 eV  F+E_penalty+E_count = -241108.82479990 eV  (n_scf = 78, accepted)
ramp step   2: up U = 0.2500 eV  F+E_penalty+E_count = -241106.93413600 eV  (n_scf = 18, accepted)
ramp step   3: up U = 0.5000 eV  F+E_penalty+E_count = -241105.05022766 eV  (n_scf = 16, accepted)
ramp step   4: up U = 1.0000 eV  F+E_penalty+E_count = -241101.30278035 eV  (n_scf = 17, accepted)
ramp step   5: up U = 1.5000 eV  F+E_penalty+E_count = -241097.58304037 eV  (n_scf = 24, accepted)
ramp step   6: up U = 2.2500 eV  F+E_penalty+E_count = -241092.05858031 eV  (n_scf = 31, accepted)
ramp step   7: up U = 3.0000 eV  F+E_penalty+E_count = -241086.60929866 eV  (n_scf = 28, accepted)
ramp step   8: up U = 3.5600 eV  F+E_penalty+E_count = -241082.60073096 eV  (n_scf = 49, accepted)

The routes to the ground state at that U, polymorph F3. Each is named for its start, which the run is free to leave. The fillings tried have the nominal charge's count of electrons, or one within an electron of it. Where none of them beat the state that the search began with, an element's lowest filling is that state's
route                          E (eV)         gap (eV)  moments (μB)
lowest of all                  -241086.41985  2.024     Ru -0.93,+0.92,-0.92,+0.93,-0.93,+0.92,-0.92,+0.93
each element's lowest filling  -241083.66684  0.955     O |m| 0.00 to 0.39 Ru +1.04,+1.03,+1.03,+1.04,+1.04,+1.03,+1.03,+1.04
Our code's search              -241086.41985  2.024     Ru -0.93,+0.92,-0.92,+0.93,-0.93,+0.92,-0.92,+0.93
U-ramping                      -241082.60073  0.849     Ru -0.00,+0.00,+0.00,-0.00,-0.00,+0.00,+0.00,-0.00

Unlike fillings after relaxation of the cell and atoms in r²SCAN+U+D4, polymorph F3. The spin orders are calculated on filling 1
state      atoms  volume (Å³ an atom)  space group  E (eV)         gap (eV)  moments (μB)
filling 1  64     14.984               P-1          -241091.09686  1.402     O |m| 0.00 to 0.34 Ru +1.17,+1.14,+1.14,+1.17,+1.17,+1.14,+1.14,+1.17
filling 2  64     14.501               P-1          -241088.07587  0.911     Ru -0.00,-0.00,+0.00,+0.00,+0.00,+0.00,-0.00,-0.00

The same in HSE06+D4, polymorph F3
state      E (eV)         gap (eV)  moments (μB)
filling 1  -240796.22734  1.389     O |m| 0.00 to 0.39 Ru +1.13,+1.10,+1.10,+1.13,+1.13,+1.10,+1.10,+1.13
filling 2  -240797.72542  2.245     O |m| 0.00 to 0.11 Ru -0.87,-0.85,+0.85,+0.87,+0.87,+0.85,-0.85,-0.87

The primitive cell to which the supercells and wavevectors below refer, and its spins, polymorph F3
a =   7.6563   0.0302   0.2329  (Å; length 7.660)
b =   0.2985   9.8115   0.2599  (Å; length 9.820)
c =   4.0050   3.0322  12.9660  (Å; length 13.905)
element  fractional position   moment (μB)
Ru       0.8347 0.5016 0.2132  +1.17
Ru       0.0791 0.2508 0.2138  +1.14
Ru       0.9215 0.7496 0.7859  +1.14
Ru       0.1659 0.4987 0.7865  +1.17
Ru       0.6662 0.9989 0.2866  +1.17
Ru       0.4218 0.2497 0.2859  +1.14
Ru       0.5788 0.7507 0.7138  +1.14
Ru       0.3345 0.0015 0.7131  +1.17

Collinear spin orders in r²SCAN+U, polymorph F3: the lowest 14 of 22, each against parallel spins in its own supercell (rows of the matrix on the primitive cell)
supercell    spins             above parallel (meV a primitive cell)  gap (eV)
100/010/001  udduuddu          -1178.017                              2.01
100/010/001  udududud          -1177.352                              2.13
110/020/001  uuuuudduddddduud  -1140.083                              2.13
101/010/002  ddddduuduuuuuddu  -1139.084                              2.14
110/020/001  duuduuuuuddudddd  -1108.685                              2.11
100/010/001  uudddduu          -1070.691                              2.17
100/010/001  uuuudddd          -1065.189                              2.06
110/020/001  ududdduududuuddd  -972.705                               1.76
100/010/001  uuudduuu          -620.107                               1.70
100/010/001  uuuuduud          -618.832                               1.68
110/020/001  dduudduuuudduudd  -616.258                               1.74
110/020/001  udddduuuduuuuddd  -577.383                               1.78
100/010/001  uuududdd          -575.057                               1.77
100/010/001  uuuuuddu          -573.657                               1.66

The order that is called the lowest from here on, polymorph F3
udduuddu in 100/010/001

Heisenberg fit, E = −Σ J s·s′ over pairs of unit spins within 7.0 Å, polymorph F3: 22 orders, rms energy 747.503 meV, rms miss of an order that is left out 8.210 meV
pair   distance (Å)  pairs a cell  J (meV)   error (meV)
Ru–Ru  3.04–3.04     4             -13.034   0.518
Ru–Ru  3.09–3.09     2             10.370    0.846
Ru–Ru  3.80–3.80     4             -134.304  0.510
Ru–Ru  4.81–4.81     2             -3.780    0.901
Ru–Ru  4.92–4.92     2             -4.484    0.926
Ru–Ru  5.27–5.27     2             -0.385    0.884
Ru–Ru  5.31–5.31     4             -0.395    0.510
Ru–Ru  5.66–5.67     6             -0.415    0.385
Ru–Ru  6.37–6.37     4             0.218     0.504

Our DFT code, HSE06, polymorph F3, the lowest order, run in supercell 100/010/001
Crystal: 64 atoms, lattice volume = 958.949 Å³
Magnetization: 0.0000 μB (288.0000 up, 288.0000 down)
Absolute magnetization: 14.1566 μB (∫|ρ↑−ρ↓|, with the PAW one-centre terms)
E sigma→0 (E₀):  -240785.401756 eV

Our DFT code, HSE06, polymorph F3, a rival (udududud in 100/010/001), run in supercell 100/010/001
Crystal: 64 atoms, lattice volume = 958.949 Å³
Magnetization: 0.0000 μB (288.0000 up, 288.0000 down)
Absolute magnetization: 14.1601 μB (∫|ρ↑−ρ↓|, with the PAW one-centre terms)
E sigma→0 (E₀):  -240785.401132 eV


Classical Monte Carlo on the fitted couplings, without anisotropy, polymorph F3. The order parameter m is the root of the spins' share in their strongest wavevector, and the other columns are the largest cell's. χ is from the net moment's mean square with nothing subtracted, so in a cell with a net moment it grows with the cell
T (K)  m, 384 spins  m, 1536 spins  m, 3840 spins  C (k_B a spin)  χ (μB/T a spin)  net moment / saturation  wavevector
10     0.847         0.828          0.729          0.92            0.000211         0.001                    0 0.5 0.5
15.6   0.695         0.686          0.678          0.91            0.000182         0.001                    0 0.5 0.5
20     0.620         0.373          0.454          1.04            0.000208         0.002                    0 0.5 0.5
25.5   0.470         0.363          0.294          1.11            0.000173         0.002                    0 0.375 0.5
33.9   0.467         0.306          0.195          0.93            0.000172         0.002                    0 0.375 0.5
44.9   0.381         0.226          0.158          0.77            0.000165         0.002                    0 0.375 0.833
55.5   0.356         0.204          0.140          0.85            0.000171         0.003                    0 0.5 0.167

Peaks in that Monte Carlo, polymorph F3
spins  peak of m's variance (K)  maximum of smoothed C (K)  its height (k_B a spin)
384    19.23                     19.2                       1.09
1536   27.4                      20                         1.10
3840   27.38                     19.2                       1.17
peak of m's variance for 8 sets of couplings drawn from the fit's errors, each cooled through half as many temperatures, 384 spins (K): 22.5, 26.26, 35.93, 14.58, 22.38, 33.83, 22.81, 26.86
their standard deviation (K): 6.82
m at the lowest temperature (2 K), from the smallest cell to the largest: 0.968, 0.962, 0.958
the largest cell's strongest wavevector at the 15 temperatures below the peak: 0 0.5 0.5 at 13; 0 0.375 0.333 at 1; 0 0.375 0.5 at 1
its highest m there: 0.958

The lowest order after its own relaxation in r²SCAN+U+D4, polymorph F3
state         atoms  volume (Å³ an atom)  space group  E (eV)         gap (eV)  moments (μB)
lowest order  64     14.871               P-1          -241092.58445  2.088     Ru +1.05,-1.03,-1.03,+1.05,+1.05,-1.03,-1.03,+1.05



Our DFT code, the lowest of the runs with spin–orbit coupling, polymorph F3. Fully relativistic potentials give this energy a zero of its own.
  R²SCAN+U gives a shell that isn't half full too little orbital moment, in an f shell by several times, so its orbital and total
  moments here are unreliable
Magnetization: |M| = 0.0128 μB,  M = (-0.0092, -0.0082, -0.0035) μB
E sigma→0 (E₀):  -240578.595986 eV
--- Hubbard shell moments (per corrected site; Tr N in electrons; μ in μ_B) ---
  shell 0 (Ru): Tr N=6.1747  μ_S=(-0.8880, +1.1795, +0.0406)  μ_L=(-0.0303, +0.0404, -0.0037)  μ=(-0.9182, +1.2198, +0.0369)
  shell 1 (Ru): Tr N=6.1777  μ_S=(+0.8820, -1.1760, -0.0408)  μ_L=(+0.0282, -0.0472, -0.0048)  μ=(+0.9101, -1.2232, -0.0456)
  shell 2 (Ru): Tr N=6.1777  μ_S=(+0.8820, -1.1760, -0.0408)  μ_L=(+0.0282, -0.0472, -0.0048)  μ=(+0.9101, -1.2232, -0.0456)
  shell 3 (Ru): Tr N=6.1747  μ_S=(-0.8880, +1.1795, +0.0406)  μ_L=(-0.0303, +0.0404, -0.0037)  μ=(-0.9182, +1.2198, +0.0369)
  shell 4 (Ru): Tr N=6.1747  μ_S=(-0.8880, +1.1795, +0.0406)  μ_L=(-0.0303, +0.0404, -0.0037)  μ=(-0.9183, +1.2198, +0.0369)
  (the other shells' lines are left out)



Our DFT code, high-frequency dielectric tensor by linear response in HSE06, polymorph F3, and the hybrid's share of exact exchange
  6.318    0.196   -0.270
  0.196    6.127   -0.222
 -0.270   -0.222    4.002
3 / trace = 3 / 16.447 = 0.182
Our DFT code warned that the k-mesh looks too coarse for this response.

On the structure relaxed in r2SCAN+EpsX+D4, polymorph F3 (64 atoms, P-1, 14.677 Å³ an atom). The gaps are between the points of a coarse k-mesh, and so are upper limits
method and order                E (eV)         gap (eV)  net moment (μB)  moments (μB)
r2SCAN+EpsX+D4, lowest order    -241052.93437  2.715     0.0              Ru +0.97,-0.95,-0.95,+0.97,+0.97,-0.95,-0.95,+0.97
r2SCAN+EpsX+D4, parallel spins  -241050.55209  1.687     16.0             O |m| 0.00 to 0.42 Ru +1.07,+1.05,+1.05,+1.07,+1.07,+1.05,+1.05,+1.07
HSE06+D4, lowest order          -240798.65276  2.197     0.0              Ru +0.94,-0.92,-0.92,+0.94,+0.94,-0.92,-0.92,+0.94

The lowest order's own cell after that relaxation, and its moments over 0.3 μB, polymorph F3
a =   7.5544  -0.0006   0.1294  (Å; length 7.556)
b =   0.2567   9.7213   0.1007  (Å; length 9.725)
c =   3.7689   2.7877  12.8825  (Å; length 13.709)
element  fractional position   moment (μB)
Ru       0.8268 0.4978 0.2141  +0.97
Ru       0.0736 0.2465 0.2147  -0.95
Ru       0.9271 0.7539 0.7850  -0.95
Ru       0.1739 0.5026 0.7856  +0.97
Ru       0.6740 0.0027 0.2856  +0.97
Ru       0.4271 0.2540 0.2850  -0.95
Ru       0.5736 0.7463 0.7147  -0.95
Ru       0.3267 0.9977 0.7141  +0.97
